# The filling of voids for F1-1: TbNd2Zr3

Its self-consistent runs, the preliminary ones and those for corrections included. Energies and band edges depend on the cutoff and k-points, and different programs and functionals share no zero
| Program | Functional | Cutoff (eV) | Cell | Å³/atom | k-points | Energy (eV) | Pressure (GPa) | Largest force (eV/Å) |
| --- | --- | --- | --- | --- | --- | --- | --- | --- |
| VASP | r2scan+rvv10 (spin, 4f in the core) | 500 | Nd8Tb4Zr12 | 28.760 | 6 | −648.53967 |  | 0.0552 |
| VASP | r2scan+rvv10 (4f in the core) | 600 | Nd8Tb4Zr12 | 28.793 | 8 | −648.65493 | −0.005 | 0.0300 |
| VASP | r2scan+rvv10 (spin, 4f in the core) | 500 | Nd8Tb4Zr12H4 | 24.792 | 6 | −665.81463 |  | 0.1993 |
| VASP | r2scan+rvv10 (4f in the core) | 600 | Nd8Tb4Zr12H4 | 24.690 | 8 | −666.08249 | 0.006 | 0.0212 |
| VASP | r2scan+rvv10 (spin, 4f in the core) | 500 | Nd8Tb4Zr12H4 | 25.502 | 6 | −666.03871 |  | 0.2122 |
| VASP | r2scan+rvv10 (spin, 4f in the core) | 600 | Nd8Tb4Zr12H4 | 25.566 | 8 | −666.34785 | −0.005 | 0.0207 |
| VASP | r2scan+rvv10 (spin, 4f in the core) | 500 | Nd8Tb4Zr12H4 | 25.566 | 6 | −666.07725 |  | 0.0833 |
| VASP | r2scan+rvv10 (spin, 4f in the core) | 600 | Nd8Tb4Zr12H4 | 25.546 | 12 | −666.33943 | 0.000 | 0.0088 |
| VASP | r2scan+rvv10 (4f in the core) | 500 | Nd8Tb4Zr12H4 | 25.546 | 15 | −665.74366 |  | 0.1772 |
| VASP | r2scan+rvv10 (spin, 4f in the core) | 500 | Nd8Tb4Zr12H4 | 25.546 | 15 | −666.04358 |  | 0.0255 |
| VASP | r2scan+rvv10 (spin, 4f in the core) | 600 | Nd8Tb4Zr12H4 | 25.546 | 25 | −666.33967 | −0.015 | 0.0420 |
| VASP | r2scan+rvv10 (4f in the core) | 600 | Nd8Tb4Zr12H4 | 25.501 | 12 | −666.11509 | −0.004 | 0.0076 |
| VASP | r2scan+rvv10 (4f in the core) | 600 | Nd8Tb4Zr12H4 | 25.501 | 25 | −666.08771 | −0.025 | 0.0308 |
| VASP | r2scan+rvv10 (spin, 4f in the core) | 500 | Tb1H2 | 11.857 | 10 | −40.22032 |  | 0.0000 |
| VASP | r2scan+rvv10 (spin, 4f in the core) | 600 | Tb1H2 | 11.773 | 16 | −40.27042 | −0.031 | 0.0000 |
| VASP | r2scan+rvv10 (spin, 4f in the core) | 600 | Tb1H2 | 11.772 | 16 | −40.27042 | −0.029 | 0.0000 |
| VASP | r2scan+rvv10 (spin, 4f in the core) | 500 | Tb1H2 | 11.773 | 35 | −40.25922 |  | 0.0000 |
| VASP | r2scan+rvv10 (4f in the core) | 500 | Tb1H2 | 11.773 | 35 | −40.25894 |  | 0.0000 |
| VASP | r2scan+rvv10 (4f in the core) | 600 | Tb1H2 | 11.773 | 120 | −40.26858 | −0.001 | 0.0000 |
| VASP | r2scan+rvv10 (spin, 4f in the core) | 500 | Tb1Nd8 | 34.967 | 8 | −264.50279 |  | 0.0492 |
| VASP | r2scan+rvv10 (spin, 4f in the core) | 600 | Tb1Nd8 | 34.560 | 8 | −264.50889 | −0.003 | 0.0055 |
| VASP | r2scan+rvv10 (4f in the core) | 500 | Tb1Nd8 | 34.560 | 15 | −264.33117 |  | 0.0587 |
| VASP | r2scan+rvv10 (spin, 4f in the core) | 500 | Tb1Nd8 | 34.560 | 15 | −264.33219 |  | 0.0523 |
| VASP | r2scan+rvv10 (spin, 4f in the core) | 600 | Tb1Nd8 | 34.560 | 26 | −264.38518 | −0.084 | 0.0529 |
| VASP | r2scan+rvv10 (spin, 4f in the core) | 500 | Tb5Nd7 | 34.460 | 9 | −359.24343 |  | 0.0479 |
| VASP | r2scan+rvv10 (4f in the core) | 600 | Tb5Nd7 | 33.333 | 11 | −359.28513 | 0.020 | 0.0046 |
| VASP | r2scan+rvv10 (spin, 4f in the core) | 500 | Tb5Nd7 | 33.333 | 25 | −359.14682 |  | 0.0396 |
| VASP | r2scan+rvv10 (4f in the core) | 500 | Tb5Nd7 | 33.333 | 25 | −359.14659 |  | 0.0388 |
| VASP | r2scan+rvv10 (4f in the core) | 600 | Tb5Nd7 | 33.333 | 40 | −359.18298 | 0.157 | 0.0332 |
| VASP | r2scan+rvv10 (spin, 4f in the core) | 500 | Tb6Nd2 | 33.653 | 9 | −244.20266 |  | 0.0278 |
| VASP | r2scan+rvv10 (spin, 4f in the core) | 600 | Tb6Nd2 | 33.197 | 9 | −244.21364 | −0.015 | 0.0052 |
| VASP | r2scan+rvv10 (4f in the core) | 500 | Tb6Nd2 | 33.197 | 20 | −244.10995 |  | 0.0525 |
| VASP | r2scan+rvv10 (spin, 4f in the core) | 500 | Tb6Nd2 | 33.197 | 20 | −244.21945 |  | 0.0211 |
| VASP | r2scan+rvv10 (spin, 4f in the core) | 500 | Tb6Nd2 | 33.197 | 20 | −244.13567 |  | 0.0550 |
| VASP | r2scan+rvv10 (spin, 4f in the core) | 500 | Tb6Nd2 | 33.197 | 20 | −244.21945 |  | 0.0213 |
| VASP | r2scan+rvv10 (spin, 4f in the core) | 500 | Tb6Nd2 | 33.197 | 20 | −244.13568 |  | 0.0550 |
| VASP | r2scan+rvv10 (spin, 4f in the core) | 500 | Tb12Nd4 | 33.197 | 12 | −488.52654 |  | 0.0329 |
| VASP | r2scan+rvv10 (spin, 4f in the core) | 600 | Tb12Nd4 | 33.343 | 6 | −488.59643 | −0.011 | 0.0176 |
| VASP | r2scan+rvv10 (spin, 4f in the core) | 600 | Tb12Nd4 | 33.343 | 24 | −488.51186 | −0.089 | 0.0255 |
| VASP | r2scan+rvv10 (spin, 4f in the core) | 500 | Tb3Nd13 | 34.198 | 5 | −472.63748 |  | 0.0414 |
| VASP | r2scan+rvv10 (spin, 4f in the core) | 600 | Tb3Nd13 | 34.151 | 8 | −472.24263 | 0.000 | 0.0009 |
| VASP | r2scan+rvv10 (spin, 4f in the core) | 600 | Tb3Nd13 | 34.150 | 8 | −472.24263 | 0.000 | 0.0010 |
| VASP | r2scan+rvv10 (spin, 4f in the core) | 500 | Tb3Nd13 | 34.151 | 16 | −472.17029 |  | 0.0140 |
| VASP | r2scan+rvv10 (4f in the core) | 500 | Tb3Nd13 | 34.151 | 16 | −472.17028 |  | 0.0143 |
| VASP | r2scan+rvv10 (4f in the core) | 600 | Tb3Nd13 | 34.151 | 26 | −472.18714 | 0.012 | 0.0127 |
| VASP | r2scan+rvv10 (spin, 4f in the core) | 500 | Tb1Nd1 | 34.390 | 15 | −60.11296 |  | 0.0000 |
| VASP | r2scan+rvv10 (spin, 4f in the core) | 600 | Tb1Nd1 | 34.273 | 30 | −60.12949 | −0.005 | 0.0000 |
| VASP | r2scan+rvv10 (4f in the core) | 500 | Tb1Nd1 | 34.273 | 64 | −60.10713 |  | 0.0000 |
| VASP | r2scan+rvv10 (spin, 4f in the core) | 500 | Tb1Nd1 | 34.273 | 64 | −60.12285 |  | 0.0000 |
| VASP | r2scan+rvv10 (spin, 4f in the core) | 500 | Tb1Nd1 | 34.273 | 64 | −60.11855 |  | 0.0000 |
| VASP | r2scan+rvv10 (spin, 4f in the core) | 500 | Tb2Nd2 | 34.273 | 80 | −120.21285 |  | 0.0001 |
| VASP | r2scan+rvv10 (spin, 4f in the core) | 500 | Tb1Nd1 | 34.273 | 64 | −60.12051 |  | 0.0000 |
| VASP | r2scan+rvv10 (spin, 4f in the core) | 500 | Tb2Nd2 | 34.273 | 58 | −120.28345 |  | 0.0010 |
| VASP | r2scan+rvv10 (spin, 4f in the core) | 500 | Tb1Nd1 | 34.273 | 80 | −60.12401 |  | 0.0000 |
| VASP | r2scan+rvv10 (spin, 4f in the core) | 600 | Tb2Nd2 | 34.273 | 119 | −120.28270 | −0.195 | 0.0032 |
| VASP | r2scan+rvv10 (spin, 4f in the core) | 500 | Nd2Tb1 | 34.304 | 12 | −89.23130 |  | 0.2008 |
| VASP | r2scan+rvv10 (spin, 4f in the core) | 600 | Nd2Tb1 | 33.743 | 14 | −89.34825 | −0.018 | 0.0327 |
| VASP | r2scan+rvv10 (4f in the core) | 500 | Nd2Tb1 | 33.743 | 30 | −89.28115 |  | 0.1389 |
| VASP | r2scan+rvv10 (spin, 4f in the core) | 500 | Nd2Tb1 | 33.743 | 30 | −89.28130 |  | 0.1381 |
| VASP | r2scan+rvv10 (spin, 4f in the core) | 500 | Nd2Tb1 | 33.743 | 30 | −89.28405 |  | 0.1096 |
| VASP | r2scan+rvv10 (spin, 4f in the core) | 500 | Nd4Tb2 | 33.743 | 36 | −178.59662 |  | 0.1218 |
| VASP | r2scan+rvv10 (spin, 4f in the core) | 500 | Nd2Tb1 | 33.743 | 38 | −89.29886 |  | 0.1145 |
| VASP | r2scan+rvv10 (spin, 4f in the core) | 500 | Nd2Tb1 | 33.743 | 38 | −89.30015 |  | 0.0922 |
| VASP | r2scan+rvv10 (spin, 4f in the core) | 500 | Nd4Tb2 | 33.743 | 25 | −178.58946 |  | 0.1802 |
| VASP | r2scan+rvv10 (spin, 4f in the core) | 500 | Nd2Tb1 | 33.743 | 35 | −89.30651 |  | 0.0416 |
| VASP | r2scan+rvv10 (spin, 4f in the core) | 600 | Nd2Tb1 | 33.743 | 108 | −89.30093 | 0.052 | 0.1225 |
| VASP | r2scan+rvv10 (spin, 4f in the core) | 600 | Nd2Tb1 | 33.743 | 108 | −89.30367 | 0.301 | 0.0301 |
| VASP | r2scan+rvv10 (spin, 4f in the core) | 500 | Tb2Nd10 | 34.778 | 6 | −353.78367 |  | 0.0848 |
| VASP | r2scan+rvv10 (spin, 4f in the core) | 600 | Tb2Nd10 | 34.273 | 10 | −353.72124 | 0.000 | 0.0048 |
| VASP | r2scan+rvv10 (spin, 4f in the core) | 600 | Tb2Nd10 | 34.449 | 10 | −353.77893 | −0.024 | 0.0106 |
| VASP | r2scan+rvv10 (4f in the core) | 500 | Tb2Nd10 | 34.449 | 18 | −353.70486 |  | 0.0504 |
| VASP | r2scan+rvv10 (spin, 4f in the core) | 500 | Tb2Nd10 | 34.449 | 18 | −353.70484 |  | 0.0504 |
| VASP | r2scan+rvv10 (spin, 4f in the core) | 500 | Tb2Nd10 | 34.449 | 18 | −353.74532 |  | 0.0330 |
| VASP | r2scan+rvv10 (spin, 4f in the core) | 500 | Tb2Nd10 | 34.449 | 18 | −353.70487 |  | 0.0502 |
| VASP | r2scan+rvv10 (spin, 4f in the core) | 500 | Tb2Nd10 | 34.449 | 18 | −353.70479 |  | 0.0517 |
| VASP | r2scan+rvv10 (spin, 4f in the core) | 500 | Tb2Nd10 | 34.449 | 18 | −353.70485 |  | 0.0503 |
| VASP | r2scan+rvv10 (spin, 4f in the core) | 500 | Tb4Nd20 | 34.449 | 15 | −707.42493 |  | 0.0538 |
| VASP | r2scan+rvv10 (spin, 4f in the core) | 500 | Tb2Nd10 | 34.449 | 24 | −353.71239 |  | 0.0535 |
| VASP | r2scan+rvv10 (spin, 4f in the core) | 500 | Tb2Nd10 | 34.449 | 24 | −353.73114 |  | 0.0372 |
| VASP | r2scan+rvv10 (spin, 4f in the core) | 500 | Tb4Nd20 | 34.449 | 12 | −707.37383 |  | 0.0550 |
| VASP | r2scan+rvv10 (spin, 4f in the core) | 500 | Tb2Nd10 | 34.449 | 20 | −353.68647 |  | 0.0549 |
| VASP | r2scan+rvv10 (spin, 4f in the core) | 500 | Tb2Nd10 | 34.449 | 20 | −353.68650 |  | 0.0550 |
| VASP | r2scan+rvv10 (spin, 4f in the core) | 600 | Tb2Nd10 | 34.449 | 30 | −353.69362 | −0.186 | 0.0550 |
| VASP | r2scan+rvv10 (spin, 4f in the core) | 600 | Tb2Nd10 | 34.449 | 30 | −353.73825 | −0.004 | 0.0226 |
| VASP | r2scan+rvv10 (spin, 4f in the core) | 500 | Tb1Nd7 | 34.782 | 3 | −235.44399 |  | 0.0000 |
| VASP | r2scan+rvv10 (spin, 4f in the core) | 600 | Tb1Nd7 | 34.454 | 4 | −235.32150 | −0.001 | 0.0000 |
| VASP | r2scan+rvv10 (spin, 4f in the core) | 600 | Tb1Nd7 | 34.454 | 4 | −235.32150 | −0.005 | 0.0000 |
| VASP | r2scan+rvv10 (spin, 4f in the core) | 500 | Tb1Nd7 | 34.454 | 10 | −235.26242 |  | 0.0000 |
| VASP | r2scan+rvv10 (4f in the core) | 500 | Tb1Nd7 | 34.454 | 10 | −235.26242 |  | 0.0000 |
| VASP | r2scan+rvv10 (4f in the core) | 600 | Tb1Nd7 | 34.454 | 16 | −235.21405 | −0.105 | 0.0000 |
| VASP | r2scan+rvv10 (spin, 4f in the core) | 500 | Tb7Nd5 | 34.089 | 9 | −362.80239 |  | 0.0474 |
| VASP | r2scan+rvv10 (4f in the core) | 600 | Tb7Nd5 | 32.731 | 11 | −362.90263 | 0.022 | 0.0030 |
| VASP | r2scan+rvv10 (spin, 4f in the core) | 500 | Tb7Nd5 | 32.731 | 25 | −362.74998 |  | 0.0379 |
| VASP | r2scan+rvv10 (4f in the core) | 500 | Tb7Nd5 | 32.731 | 25 | −362.74972 |  | 0.0389 |
| VASP | r2scan+rvv10 (4f in the core) | 600 | Tb7Nd5 | 32.731 | 40 | −362.77552 | 0.185 | 0.0336 |
| VASP | r2scan+rvv10 (spin, 4f in the core) | 500 | Tb3 | 33.575 | 10 | −92.89782 |  | 0.0055 |
| VASP | r2scan+rvv10 (spin, 4f in the core) | 600 | Tb3 | 31.987 | 14 | −92.92349 | 0.058 | 0.0089 |
| VASP | r2scan+rvv10 (4f in the core) | 500 | Tb3 | 31.987 | 42 | −92.92407 |  | 0.0731 |
| VASP | r2scan+rvv10 (spin, 4f in the core) | 500 | Tb3 | 31.987 | 42 | −92.92467 |  | 0.0617 |
| VASP | r2scan+rvv10 (spin, 4f in the core) | 500 | Tb3 | 31.987 | 42 | −92.98747 |  | 0.1335 |
| VASP | r2scan+rvv10 (spin, 4f in the core) | 500 | Tb6 | 31.987 | 64 | −185.84871 |  | 0.0622 |
| VASP | r2scan+rvv10 (spin, 4f in the core) | 500 | Tb3 | 31.987 | 48 | −92.92672 |  | 0.0526 |
| VASP | r2scan+rvv10 (spin, 4f in the core) | 600 | Tb3 | 32.357 | 14 | −92.96493 | −0.014 | 0.0030 |
| VASP | r2scan+rvv10 (spin, 4f in the core) | 600 | Tb3 | 32.357 | 130 | −92.99120 | −0.171 | 0.0030 |
| VASP | r2scan+rvv10 (spin, 4f in the core) | 600 | Nd8Tb4Zr12H4 | 25.546 | 25 | −666.33970 | −0.017 | 0.0413 |
